# Phonons of S3 in DFT: Mg2SbP3O12

Calculated with VASP (r²SCAN+rVV10) and phonopy.

## The displacements

| Run | Atom | Displacement (Å) | Energy above the undisplaced cell (meV) | Restoring force over displacement (eV/Å²) | Electronic steps |
| --- | --- | --- | --- | --- | --- |
| 1 | O 1 | −0.0200 0.0000 −0.0000 | 9.99 | 38.893 | 13 |
| 2 | O 1 | 0.0046 −0.0160 0.0112 | 3.19 | 6.185 | 13 |
| 3 | O 1 | 0.0046 0.0160 0.0112 | 10.94 | 44.830 | 12 |
| 4 | O 5 | −0.0200 0.0000 −0.0000 | 9.84 | 37.828 | 10 |
| 5 | O 5 | 0.0046 −0.0160 0.0112 | 4.50 | 10.148 | 12 |
| 6 | O 5 | 0.0046 0.0160 0.0112 | 3.88 | 8.980 | 13 |
| 7 | O 7 | −0.0200 0.0000 −0.0000 | 4.40 | 12.498 | 13 |
| 8 | O 7 | 0.0046 −0.0160 0.0112 | 7.79 | 28.140 | 12 |
| 9 | O 7 | 0.0046 0.0160 0.0112 | 4.61 | 13.160 | 12 |
| 10 | O 19 | −0.0200 0.0000 −0.0000 | 7.65 | 30.922 | 9 |
| 11 | O 19 | 0.0046 −0.0160 0.0112 | 5.11 | 15.976 | 12 |
| 12 | O 19 | 0.0046 0.0160 0.0112 | 8.51 | 30.031 | 12 |
| 13 | O 23 | −0.0200 0.0000 −0.0000 | 4.75 | 13.895 | 12 |
| 14 | O 23 | 0.0046 −0.0160 0.0112 | 10.85 | 44.573 | 11 |
| 15 | O 23 | 0.0046 0.0160 0.0112 | 4.41 | 11.170 | 12 |
| 16 | O 25 | −0.0200 0.0000 −0.0000 | 4.17 | 9.468 | 10 |
| 17 | O 25 | 0.0046 −0.0160 0.0112 | 4.89 | 15.632 | 13 |
| 18 | O 25 | 0.0046 0.0160 0.0112 | 10.23 | 40.507 | 11 |
| 19 | Mg 49 | −0.0200 0.0000 −0.0000 | 4.23 | 11.872 | 12 |
| 20 | Mg 49 | 0.0046 −0.0160 0.0112 | 3.26 | 6.835 | 13 |
| 21 | Mg 49 | 0.0046 0.0160 0.0112 | 4.09 | 10.289 | 12 |
| 22 | P 57 | 0.0046 −0.0160 0.0112 | 15.01 | 65.277 | 12 |
| 23 | P 57 | −0.0200 0.0000 −0.0000 | 17.37 | 77.197 | 13 |
| 24 | P 61 | −0.0200 0.0000 −0.0000 | 15.24 | 64.041 | 40 |
| 25 | P 61 | 0.0046 −0.0160 0.0112 | 13.46 | 59.168 | 12 |
| 26 | P 61 | 0.0046 0.0160 0.0112 | 15.56 | 69.658 | 12 |
| 27 | Sb 69 | 0.0046 −0.0160 0.0112 | 10.06 | 39.995 | 11 |
| 28 | Sb 69 | −0.0200 0.0000 −0.0000 | 9.27 | 36.647 | 11 |
| 29 | O 1 | 0.0200 0.0000 0.0000 | 9.74 | 40.553 | 11 |
| 30 | O 1 | −0.0046 0.0160 −0.0112 | 3.09 | 6.142 | 10 |
| 31 | O 1 | −0.0046 −0.0160 −0.0112 | 10.22 | 41.768 | 9 |
| 32 | O 5 | 0.0200 0.0000 0.0000 | 9.77 | 40.833 | 12 |
| 33 | O 5 | −0.0046 0.0160 −0.0112 | 3.41 | 10.034 | 12 |
| 34 | O 5 | −0.0046 −0.0160 −0.0112 | 3.55 | 8.847 | 9 |
| 35 | O 7 | 0.0200 0.0000 0.0000 | 4.47 | 12.431 | 10 |
| 36 | O 7 | −0.0046 0.0160 −0.0112 | 7.67 | 29.791 | 12 |
| 37 | O 7 | −0.0046 −0.0160 −0.0112 | 4.54 | 13.295 | 12 |
| 38 | O 19 | 0.0200 0.0000 0.0000 | 8.85 | 32.169 | 12 |
| 39 | O 19 | −0.0046 0.0160 −0.0112 | 5.10 | 15.804 | 12 |
| 40 | O 19 | −0.0046 −0.0160 −0.0112 | 7.46 | 30.425 | 14 |
| 41 | O 23 | 0.0200 0.0000 0.0000 | 4.73 | 14.234 | 11 |
| 42 | O 23 | −0.0046 0.0160 −0.0112 | 11.38 | 47.282 | 16 |
| 43 | O 23 | −0.0046 −0.0160 −0.0112 | 3.93 | 11.236 | 12 |
| 44 | O 25 | 0.0200 0.0000 0.0000 | 3.46 | 9.408 | 11 |
| 45 | O 25 | −0.0046 0.0160 −0.0112 | 5.29 | 15.948 | 11 |
| 46 | O 25 | −0.0046 −0.0160 −0.0112 | 10.67 | 44.672 | 13 |
| 47 | Mg 49 | 0.0200 0.0000 0.0000 | 4.42 | 12.089 | 10 |
| 48 | Mg 49 | −0.0046 0.0160 −0.0112 | 3.36 | 6.933 | 12 |
| 49 | Mg 49 | −0.0046 −0.0160 −0.0112 | 3.90 | 10.361 | 12 |
| 50 | P 57 | −0.0046 0.0160 −0.0112 | 15.24 | 66.698 | 12 |
| 51 | P 61 | 0.0200 0.0000 0.0000 | 14.59 | 65.845 | 40 |
| 52 | P 61 | −0.0046 0.0160 −0.0112 | 13.22 | 54.931 | 13 |
| 53 | P 61 | −0.0046 −0.0160 −0.0112 | 15.46 | 66.178 | 11 |
| 54 | Sb 69 | −0.0046 0.0160 −0.0112 | 9.81 | 40.090 | 10 |
| 55 | P 57 | 0.0200 0.0000 0.0000 | 17.36 | 77.170 | 10 |
| 56 | Sb 69 | 0.0200 0.0000 0.0000 | 9.26 | 36.576 | 12 |

## The run that the report quotes

```
DAV:   7    -0.692768876910E+03   -0.74533E-04   -0.15352E-03  1024   0.138E-01    0.103E-01
DAV:   8    -0.692768773257E+03    0.10365E-03   -0.26206E-04  1040   0.138E-01    0.356E-02
DAV:   9    -0.692768777015E+03   -0.37578E-05   -0.18991E-04  1032   0.498E-02    0.266E-02
DAV:  10    -0.692768764154E+03    0.12861E-04   -0.28232E-05   848   0.458E-02    0.101E-02
DAV:  11    -0.692768768518E+03   -0.43637E-05   -0.21225E-05   856   0.216E-02    0.472E-03
DAV:  12    -0.692768765895E+03    0.26232E-05   -0.11604E-06   496   0.160E-02    0.193E-03
DAV:  13    -0.692768766878E+03   -0.98316E-06   -0.69918E-07   496   0.107E-02
   1 F= -.69276877E+03 E0= -.69276877E+03  d E =-.961624E-25
```

```
  FREE ENERGIE OF THE ION-ELECTRON SYSTEM (eV)
  ---------------------------------------------------
  free  energy   TOTEN  =      -692.76876688 eV

  energy  without entropy=     -692.76876688  energy(sigma->0) =     -692.76876688
 POSITION                                       TOTAL-FORCE (eV/Angst)
 -----------------------------------------------------------------------------------
      0.58580      1.72700      6.42397         0.010303     -0.004266     -0.012787
     -4.24348     -6.32369      6.42353         0.013620     -0.004326     -0.016250
     -0.66738     -1.72700      9.23878        -0.581740      0.344831     -0.290308
     -7.81959     -1.72700      3.60828         0.014617      0.003841     -0.016924
     -0.80048      1.74619      3.50933         0.013283      0.005137     -0.034166
     -3.30684      1.74619      9.13894         0.017981      0.010899     -0.041378
     -2.45248      4.48952      5.24567        -0.144045     -0.093597      0.070370
     -7.28176     -3.56117      5.24522        -0.000165      0.008911     -0.016769
     -0.76923      6.32369      4.83569        -0.563637     -0.296814     -0.229670
     -5.59852     -1.72700      4.83525        -0.012546      0.002530      0.010674
      2.26905      3.56117      6.01400         0.007495     -0.005302      0.007862
     -2.56024     -4.48952      6.01355         0.000785     -0.004431      0.008640
     -1.70587     -1.74619      2.12028        -0.015139     -0.012193      0.050299
     -4.21223     -1.74619      7.74989         0.005968     -0.009492      0.032824
      2.80687      1.72700      7.65094        -0.013599     -0.002025      0.011285
     -4.34534      1.72700      2.02044        -0.016814     -0.002134      0.014855
     -6.88294      6.30450      6.32369         0.031763     -0.015122     -0.040194
     -2.05365     -1.74619      6.32413         0.010533     -0.012382     -0.022480
     -4.17989     -2.01968      1.83837        -0.047805     -0.031080     -0.018449
      2.97232     -2.01968      7.46887        -0.012597     -0.014819     -0.021057
      1.12363      3.56117      8.06091        -0.004207     -0.004814     -0.007776
     -3.70566     -4.48952      8.06047         0.002411     -0.003773     -0.008207
     -7.96590      4.93823      3.79666         0.022357     -0.020523     -0.008215
     -3.13662     -3.11246      3.79710         0.000171     -0.013041     -0.006877
     -3.24982     -0.63634      3.73464         0.014029     -0.008375     -0.000256
     -5.75618     -0.63634      9.36425         0.034956     -0.003205     -0.009819
     -0.62293     -3.11246      4.64731        -0.004533     -0.007577      0.010175
     -5.45221      4.93823      4.64687         0.017994      0.000018      0.008619
     -3.01608     -0.63634     10.33939         0.000517     -0.014235     -0.004916
     -0.50973     -0.63634      4.70978        -0.020655     -0.008784      0.004756
     -4.40893      6.03101      6.60560         0.041195     -0.019693      0.006931
      0.42035     -2.01968      6.60604         0.005856     -0.003423      0.009982
      0.74346      0.63634      1.89497        -0.014431      0.003725      0.000984
     -1.76290      0.63634      7.52458        -0.013654     -0.000050      0.006375
     -5.43307      2.01968      4.65318        -0.021956      0.019239     -0.012139
     -0.60379     -6.03101      4.65362        -0.033837      0.021985     -0.020527
     -4.50299      0.63634      6.54944         0.020193      0.013519     -0.004055
     -1.99663      0.63634      0.91983         0.020979      0.017293      0.001413
      0.43949     -4.93823      6.61235        -0.000737      0.001462     -0.021994
     -4.38979      3.11246      6.61191         0.006405      0.019262     -0.007588
     -2.95906      1.74619      4.93509        -0.012360      0.019467      0.038555
      1.87022     -6.30450      4.93553        -0.007633      0.013577      0.031336
     -1.87610      3.11246      7.46212        -0.005175      0.018875     -0.004787
      2.95319     -4.93823      7.46256         0.002011      0.001188      0.009607
     -1.30706      4.48952      3.19875        -0.139256      0.098853      0.083466
     -6.13634     -3.56117      3.19831         0.004911      0.000244     -0.000577
     -7.98503      2.01968      3.79035         0.031928      0.015571      0.016417
     -0.83282      2.01968      9.42085         0.020111      0.012707      0.007840
     -1.02479      1.19632      5.53404         0.002527     -0.003016     -0.009142
     -5.85408     -6.85437      5.53360        -0.012475      0.003169      0.004663
      0.84136      6.85437      5.72562        -0.048346     -0.015646     -0.027028
     -3.98792     -1.19632      5.72518        -0.000343      0.001197      0.000928
     -5.24110      1.19632      8.53998        -0.003959     -0.010169      0.006406
     -2.73474      1.19632      2.91037         0.011059     -0.004133     -0.007428
     -2.27797     -1.19632      8.34885        -0.057150      0.023370     -0.029406
      0.22838     -1.19632      2.71924        -0.008877      0.005931     -0.000732
     -1.89977      5.54154      4.22221         1.543913     -0.040305      0.319128
     -6.70905     -2.50915      4.22176        -0.004445     -0.002285      0.014588
      1.69634      2.50915      7.03746         0.002451      0.003653      0.000134
     -3.13295     -5.54154      7.03701         0.002556      0.000792     -0.000065
     -3.03307     -1.86788      2.86287         0.039655      0.003190     -0.003849
     -5.53943     -1.86788      8.49248        -0.018868      0.000386      0.019421
     -5.55576      6.18281      5.58110        -0.064193      0.002898      0.007580
     -0.72647     -1.86788      5.58154        -0.005320     -0.000221     -0.016021
     -4.28624      1.86788      5.67768         0.015066     -0.015075      0.003627
      0.54304     -6.18281      5.67812         0.019857     -0.006709      0.017757
      0.52671      1.86788      2.76674        -0.030106      0.012125     -0.008746
     -1.97964      1.86788      8.39635        -0.025075      0.003822      0.005417
     -6.70905      3.45487      4.22176        -0.035244      0.008628     -0.007407
     -1.87977     -4.59582      4.22221         0.013249      0.008901      0.001685
     -3.13295      4.59582      7.03701        -0.010578     -0.013303      0.071962
      1.69634     -3.45487      7.03746        -0.011204     -0.004859      0.071425
 -----------------------------------------------------------------------------------
    total drift:                               -0.000395     -0.000189     -0.000161
```

## Frequencies at the wave vectors that the supercell holds, in THz

(0.500, 0.500, 0.500): 2.79 2.79 3.07 3.07 3.31 3.31 3.87 3.87 4.29 4.29 4.65 4.65 5.00 5.00 5.05 5.05 5.16 5.16 5.74 5.74 6.14 6.14 6.63 6.63 6.94 6.94 7.00 7.00 7.40 7.40 7.66 7.66 7.76 7.76 8.15 8.15 8.57 8.57 9.07 9.07 9.14 9.14 9.76 9.76 9.94 9.94 11.64 11.64 11.84 11.84 11.90 11.90 12.11 12.11 12.88 12.88 13.27 13.27 13.74 13.74 14.04 14.04 14.41 14.41 15.03 15.03 16.13 16.13 16.38 16.38 16.69 16.69 17.12 17.12 18.09 18.09 18.39 18.39 19.87 19.87 20.20 20.20 20.52 20.52 27.23 27.23 28.83 28.83 29.83 29.83 30.30 30.30 31.15 31.15 31.18 31.18 31.41 31.41 32.83 32.83 34.08 34.08 34.21 34.21 35.00 35.00 38.24 38.24

Further known sources of error: the electrons' incomplete convergence.
